# Ordering by a cluster expansion and Monte Carlo: KEr3Te3Br18Cl4

DFT here is VASP in r²SCAN+rVV10.

## The cells

The lattice of KEr3Te3Br18Cl4 (F3), in its primitive cell (Å, degrees and fractional coordinates), with the shared sites' fillings Cl 0.182, Br 0.818
P1; a 8.584, b 10.066, c 11.687, α 85.5, β 88.8, γ 85.8
Cl/Br 0.254 0.758 0.647
Cl/Br 0.773 0.630 0.392
Cl/Br 0.506 0.451 0.577
Cl/Br 0.092 0.453 0.594
K 0.656 0.875 0.210
Cl/Br 0.353 0.491 0.005
Cl/Br 0.340 0.941 0.022
Cl/Br 0.052 0.213 0.080
Cl/Br 0.740 0.488 0.114
Cl/Br 0.568 0.647 0.799
Cl/Br 0.003 0.753 0.067
Cl/Br 0.669 0.139 0.014
Cl/Br 0.992 0.512 0.854
Cl/Br 0.341 0.225 0.799
Cl/Br 0.802 0.180 0.711
Cl/Br 0.870 0.778 0.634
Cl/Br 0.551 0.988 0.513
Cl/Br 0.808 0.269 0.398
Cl/Br 0.155 0.108 0.546
Cl/Br 0.989 0.924 0.332
Cl/Br 0.408 0.144 0.255
Cl/Br 0.130 0.483 0.297
Cl/Br 0.373 0.732 0.368
Te 0.375 0.178 0.042
Te 0.024 0.501 0.076
Te 0.875 0.076 0.531
Er 0.311 0.498 0.761
Er 0.572 0.718 0.563
Er 0.075 0.686 0.456

The last line of VASP's OSZICAR on the fine mesh, in eV for the primitive cell
F3-1, 29 atoms: 1 F= -.48029136E+03 E0= -.48029136E+03  d E =-.164625E-22
O2, 29 atoms: 1 F= -.48024373E+03 E0= -.48024373E+03  d E =-.301187E-13
O3, 29 atoms: 1 F= -.48019137E+03 E0= -.48019137E+03  d E =-.292418E-22
F3-361, 58 atoms: 1 F= -.96036062E+03 E0= -.96036062E+03  d E =-.447220E-23
O5, 29 atoms: 1 F= -.48015081E+03 E0= -.48015081E+03  d E =-.818273E-21
O6, 29 atoms: 1 F= -.48013984E+03 E0= -.48013984E+03  d E =-.116577E-10
O7, 29 atoms: 1 F= -.48011163E+03 E0= -.48011163E+03  d E =-.138249E-15
F3-596, 58 atoms: 1 F= -.96016743E+03 E0= -.96016743E+03  d E =-.115878E-23
O9, 29 atoms: 1 F= -.48004781E+03 E0= -.48004781E+03  d E =-.409829E-22
F3-814, 58 atoms: 1 F= -.95995393E+03 E0= -.95995393E+03  d E =-.205384E-22
O11, 29 atoms: 1 F= -.47996851E+03 E0= -.47996851E+03  d E =-.966266E-32
O12, 29 atoms: 1 F= -.47996256E+03 E0= -.47996256E+03  d E =-.187535E-29
O13, 29 atoms: 1 F= -.47993401E+03 E0= -.47993401E+03  d E =-.529719E-31
O14, 29 atoms: 1 F= -.47992465E+03 E0= -.47992465E+03  d E =-.146210E-24
O15, 29 atoms: 1 F= -.47988125E+03 E0= -.47988125E+03  d E =-.238753E-32
O16, 29 atoms: 1 F= -.47986466E+03 E0= -.47986466E+03  d E =-.652554E-22
O17, 29 atoms: 1 F= -.47985404E+03 E0= -.47985404E+03  d E =-.254958E-11
O18, 29 atoms: 1 F= -.47981347E+03 E0= -.47981347E+03  d E =-.138258E-12
O19, 29 atoms: 1 F= -.47972213E+03 E0= -.47972213E+03  d E =-.266698E-14

Orderings in DFT, in meV per atom from the lowest. Those without an earlier name are named O with their rank
| Ordering | Atoms | Space group | Volume (Å³/atom) | Gap in r²SCAN+rVV10 (eV) | DFT | Predicted with it left out |
| --- | --- | --- | --- | --- | --- | --- |
| F3-1 | 29 | P1 | 34.25 | 2.358 | 0.00 | −0.19 |
| O2 | 29 | P1 | 34.16 | 2.370 | 1.64 | 1.02 |
| O3 | 29 | P1 | 35.37 | 2.445 | 3.45 | 4.42 |
| F3-361 | 58 | P1 | 35.19 | 2.494 | 3.83 | 3.83 |
| O5 | 29 | P1 | 34.90 | 2.442 | 4.85 | 5.33 |
| O6 | 29 | P1 | 34.34 | 2.396 | 5.22 | 4.96 |
| O7 | 29 | P1 | 35.64 | 2.504 | 6.20 | 5.59 |
| F3-596 | 58 | P1 | 35.68 | 2.510 | 7.16 | 8.05 |
| O9 | 29 | P1 | 35.19 | 2.372 | 8.40 | 8.95 |
| F3-814 | 58 | P1 | 34.86 | 2.292 | 10.84 | 10.62 |
| O11 | 29 | P1 | 35.36 | 2.341 | 11.13 | 10.54 |
| O12 | 29 | P1 | 34.23 | 2.338 | 11.34 | 10.47 |
| O13 | 29 | P1 | 34.18 | 2.256 | 12.32 | 12.50 |
| O14 | 29 | P1 | 34.99 | 2.497 | 12.65 | 14.17 |
| O15 | 29 | P1 | 34.09 | 2.356 | 14.14 | 13.55 |
| O16 | 29 | P1 | 34.39 | 2.370 | 14.71 | 14.57 |
| O17 | 29 | P1 | 34.72 | 2.375 | 15.08 | 13.64 |
| O18 | 29 | P1 | 34.52 | 2.429 | 16.48 | 16.18 |
| O19 | 29 | P1 | 35.34 | 2.526 | 19.63 | 19.34 |

## The lowest new orderings as DFT relaxed them

O2: a 8.559, b 9.973, c 11.703, α 85.4, β 88.5, γ 84.3
Br 0.243 0.771 0.654
Cl 0.772 0.630 0.407
Cl 0.500 0.468 0.582
Cl 0.107 0.465 0.596
K 0.655 0.836 0.197
Br 0.354 0.484 0.010
Br 0.358 0.921 0.004
Br 0.055 0.206 0.081
Br 0.729 0.493 0.122
Br 0.570 0.648 0.805
Br 0.006 0.758 0.066
Br 0.690 0.131 0.008
Br 0.991 0.508 0.853
Br 0.349 0.225 0.791
Br 0.810 0.207 0.711
Cl 0.861 0.776 0.629
Br 0.544 0.999 0.530
Br 0.779 0.275 0.389
Br 0.156 0.126 0.525
Br 0.965 0.925 0.332
Br 0.420 0.124 0.253
Br 0.130 0.478 0.303
Br 0.366 0.739 0.372
Te 0.389 0.165 0.036
Te 0.025 0.497 0.081
Te 0.870 0.087 0.531
Er 0.311 0.502 0.758
Er 0.574 0.720 0.567
Er 0.062 0.686 0.465
Energy 1.64 meV per atom.

O3: a 8.407, b 10.233, c 12.085, α 81.7, β 86.3, γ 87.0
Cl 0.251 0.736 0.630
Br 0.782 0.632 0.381
Br 0.504 0.437 0.578
Br 0.073 0.444 0.599
K 0.666 0.910 0.225
Br 0.350 0.497 0.992
Br 0.335 0.947 0.063
Br 0.042 0.228 0.105
Br 0.718 0.483 0.133
Cl 0.551 0.639 0.771
Br 0.979 0.768 0.056
Br 0.678 0.163 0.995
Br 0.973 0.518 0.859
Br 0.307 0.224 0.815
Br 0.783 0.136 0.713
Cl 0.867 0.758 0.611
Br 0.562 0.976 0.498
Br 0.826 0.265 0.403
Br 0.175 0.101 0.558
Br 0.022 0.929 0.334
Br 0.430 0.184 0.255
Br 0.153 0.502 0.287
Cl 0.385 0.727 0.376
Te 0.374 0.194 0.047
Te 0.011 0.513 0.080
Te 0.888 0.059 0.532
Er 0.297 0.496 0.755
Er 0.574 0.704 0.553
Er 0.085 0.679 0.453
Energy 3.45 meV per atom.

O5: a 8.560, b 10.117, c 11.807, α 83.9, β 85.8, γ 86.2
Cl 0.260 0.731 0.626
Cl 0.789 0.639 0.395
Br 0.513 0.432 0.572
Br 0.086 0.439 0.593
K 0.672 0.905 0.224
Br 0.338 0.502 0.997
Br 0.343 0.947 0.061
Br 0.039 0.227 0.101
Br 0.713 0.502 0.133
Cl 0.548 0.637 0.776
Br 0.984 0.772 0.047
Br 0.672 0.169 0.007
Br 0.974 0.502 0.857
Br 0.323 0.221 0.810
Br 0.783 0.149 0.717
Br 0.873 0.768 0.634
Br 0.559 0.975 0.499
Br 0.833 0.268 0.399
Br 0.167 0.087 0.562
Br 0.020 0.922 0.329
Br 0.411 0.194 0.265
Cl 0.122 0.511 0.285
Br 0.397 0.712 0.355
Te 0.371 0.196 0.052
Te 0.003 0.514 0.077
Te 0.883 0.061 0.532
Er 0.304 0.492 0.752
Er 0.577 0.701 0.554
Er 0.084 0.674 0.448
Energy 4.85 meV per atom.

O6: a 8.655, b 9.907, c 11.698, α 86.0, β 88.8, γ 84.6
Cl 0.254 0.751 0.643
Br 0.773 0.622 0.403
Cl 0.498 0.462 0.582
Cl 0.107 0.460 0.592
K 0.665 0.873 0.213
Br 0.350 0.485 0.007
Br 0.361 0.920 0.018
Br 0.051 0.206 0.077
Br 0.729 0.495 0.115
Br 0.559 0.654 0.805
Br 0.001 0.763 0.068
Br 0.680 0.142 0.008
Br 0.991 0.509 0.850
Br 0.345 0.221 0.790
Br 0.806 0.203 0.707
Br 0.869 0.783 0.643
Br 0.543 0.997 0.523
Br 0.795 0.266 0.381
Br 0.156 0.107 0.535
Cl 0.976 0.910 0.344
Br 0.413 0.149 0.254
Br 0.134 0.478 0.299
Br 0.370 0.739 0.368
Te 0.381 0.171 0.036
Te 0.020 0.500 0.078
Te 0.870 0.079 0.530
Er 0.307 0.500 0.755
Er 0.565 0.718 0.568
Er 0.076 0.686 0.463
Energy 5.22 meV per atom.

O7: a 8.472, b 10.282, c 12.058, α 81.5, β 85.7, γ 85.6
Cl 0.247 0.741 0.618
Br 0.783 0.627 0.385
Cl 0.525 0.462 0.606
Br 0.104 0.442 0.596
K 0.672 0.908 0.221
Br 0.358 0.487 0.998
Br 0.351 0.943 0.049
Br 0.041 0.225 0.098
Br 0.723 0.490 0.131
Br 0.531 0.693 0.787
Br 0.998 0.762 0.070
Br 0.679 0.168 0.995
Br 0.983 0.534 0.856
Br 0.317 0.236 0.810
Br 0.754 0.120 0.714
Cl 0.865 0.755 0.612
Cl 0.566 0.964 0.483
Br 0.804 0.263 0.408
Br 0.152 0.095 0.563
Br 0.019 0.927 0.333
Br 0.422 0.172 0.254
Br 0.139 0.478 0.291
Br 0.390 0.709 0.357
Te 0.376 0.189 0.043
Te 0.017 0.508 0.083
Te 0.873 0.053 0.531
Er 0.303 0.510 0.759
Er 0.572 0.714 0.553
Er 0.080 0.674 0.451
Energy 6.20 meV per atom.

O9: a 8.491, b 10.186, c 11.940, α 82.7, β 85.8, γ 86.8
Cl 0.258 0.734 0.636
Br 0.788 0.635 0.388
Br 0.505 0.436 0.575
Br 0.081 0.444 0.594
K 0.667 0.909 0.228
Cl 0.327 0.491 0.982
Br 0.334 0.948 0.062
Br 0.041 0.226 0.103
Br 0.714 0.489 0.130
Cl 0.551 0.630 0.779
Br 0.977 0.769 0.043
Br 0.674 0.161 0.999
Br 0.969 0.502 0.855
Br 0.316 0.218 0.812
Br 0.784 0.146 0.713
Br 0.873 0.770 0.632
Br 0.561 0.977 0.501
Br 0.831 0.271 0.399
Br 0.171 0.095 0.559
Br 0.025 0.926 0.330
Br 0.421 0.188 0.259
Br 0.157 0.514 0.279
Cl 0.392 0.727 0.377
Te 0.372 0.194 0.048
Te 0.004 0.512 0.074
Te 0.885 0.063 0.530
Er 0.299 0.490 0.757
Er 0.573 0.704 0.559
Er 0.094 0.682 0.454
Energy 8.40 meV per atom.

O11: a 8.601, b 10.134, c 11.889, α 83.2, β 87.0, γ 85.9
Cl 0.254 0.737 0.631
Br 0.779 0.632 0.389
Br 0.496 0.440 0.568
Br 0.076 0.446 0.598
K 0.681 0.910 0.223
Br 0.351 0.494 1.000
Br 0.357 0.941 0.038
Br 0.049 0.216 0.092
Br 0.728 0.494 0.125
Cl 0.548 0.632 0.777
Br 0.004 0.763 0.069
Br 0.677 0.169 0.000
Br 0.985 0.516 0.859
Cl 0.328 0.238 0.809
Br 0.781 0.158 0.711
Br 0.865 0.770 0.635
Br 0.551 0.982 0.505
Br 0.815 0.263 0.392
Br 0.159 0.096 0.557
Cl 0.001 0.916 0.346
Br 0.417 0.171 0.254
Br 0.142 0.485 0.298
Br 0.380 0.737 0.358
Te 0.376 0.189 0.042
Te 0.019 0.507 0.083
Te 0.875 0.063 0.533
Er 0.301 0.492 0.754
Er 0.566 0.707 0.557
Er 0.081 0.683 0.454
Energy 11.13 meV per atom.

O12: a 8.586, b 9.846, c 11.815, α 85.3, β 87.9, γ 86.0
Cl 0.260 0.748 0.645
Br 0.780 0.627 0.399
Br 0.494 0.441 0.569
Cl 0.090 0.462 0.595
K 0.652 0.876 0.218
Br 0.336 0.496 0.000
Br 0.341 0.924 0.037
Br 0.047 0.210 0.091
Br 0.718 0.482 0.124
Br 0.567 0.638 0.795
Br 0.970 0.767 0.050
Br 0.675 0.137 0.001
Br 0.978 0.494 0.853
Br 0.330 0.214 0.800
Br 0.809 0.186 0.709
Br 0.875 0.787 0.638
Br 0.556 0.996 0.512
Cl 0.823 0.272 0.401
Br 0.170 0.111 0.541
Br 0.000 0.924 0.328
Br 0.422 0.164 0.256
Br 0.146 0.497 0.292
Cl 0.378 0.739 0.383
Te 0.377 0.177 0.041
Te 0.007 0.503 0.076
Te 0.883 0.080 0.526
Er 0.299 0.494 0.753
Er 0.570 0.716 0.563
Er 0.089 0.686 0.461
Energy 11.34 meV per atom.

O13: a 8.650, b 9.812, c 11.783, α 86.5, β 86.8, γ 83.7
Br 0.249 0.764 0.657
Cl 0.781 0.636 0.412
Cl 0.504 0.459 0.576
Br 0.104 0.445 0.587
K 0.669 0.869 0.221
Br 0.346 0.485 0.005
Br 0.374 0.912 0.020
Br 0.049 0.206 0.079
Br 0.722 0.510 0.125
Br 0.572 0.634 0.801
Br 0.997 0.771 0.055
Br 0.682 0.146 0.010
Br 0.992 0.502 0.850
Br 0.351 0.210 0.791
Br 0.798 0.199 0.707
Br 0.862 0.792 0.645
Br 0.542 0.999 0.515
Br 0.801 0.277 0.384
Cl 0.134 0.100 0.533
Cl 0.981 0.912 0.339
Br 0.403 0.148 0.254
Br 0.129 0.491 0.292
Br 0.377 0.731 0.373
Te 0.381 0.167 0.037
Te 0.015 0.506 0.075
Te 0.864 0.081 0.526
Er 0.316 0.490 0.756
Er 0.572 0.716 0.569
Er 0.073 0.692 0.462
Energy 12.32 meV per atom.

O14: a 8.556, b 10.101, c 11.846, α 83.3, β 87.5, γ 87.1
Br 0.250 0.759 0.645
Br 0.775 0.627 0.381
Br 0.487 0.438 0.566
Cl 0.085 0.460 0.599
K 0.665 0.909 0.222
Br 0.347 0.497 0.998
Br 0.342 0.941 0.051
Br 0.044 0.216 0.096
Cl 0.743 0.478 0.124
Cl 0.562 0.619 0.776
Br 0.983 0.760 0.063
Br 0.672 0.165 0.001
Br 0.977 0.507 0.856
Br 0.316 0.220 0.807
Br 0.805 0.166 0.716
Cl 0.864 0.757 0.619
Br 0.569 0.980 0.510
Br 0.812 0.264 0.398
Br 0.175 0.126 0.542
Br 0.006 0.928 0.336
Br 0.421 0.178 0.260
Br 0.138 0.485 0.297
Br 0.377 0.736 0.365
Te 0.373 0.190 0.046
Te 0.014 0.503 0.080
Te 0.892 0.069 0.535
Er 0.299 0.493 0.753
Er 0.577 0.704 0.558
Er 0.073 0.677 0.457
Energy 12.65 meV per atom.

O15: a 8.611, b 9.890, c 11.671, α 86.2, β 88.2, γ 85.6
Br 0.257 0.771 0.655
Cl 0.782 0.636 0.409
Br 0.487 0.453 0.562
Cl 0.088 0.471 0.600
K 0.668 0.843 0.196
Br 0.348 0.490 0.010
Br 0.348 0.919 0.013
Br 0.050 0.205 0.083
Br 0.728 0.496 0.124
Br 0.576 0.630 0.798
Cl 0.007 0.744 0.077
Br 0.680 0.135 0.007
Br 0.989 0.510 0.858
Br 0.338 0.220 0.795
Br 0.796 0.203 0.706
Br 0.870 0.796 0.644
Cl 0.557 0.984 0.517
Br 0.789 0.277 0.381
Br 0.153 0.125 0.533
Br 0.982 0.924 0.328
Br 0.415 0.131 0.257
Br 0.135 0.478 0.307
Br 0.373 0.745 0.366
Te 0.381 0.167 0.040
Te 0.023 0.497 0.084
Te 0.868 0.087 0.524
Er 0.305 0.498 0.756
Er 0.575 0.724 0.563
Er 0.075 0.690 0.463
Energy 14.14 meV per atom.

O16: a 8.619, b 9.993, c 11.654, α 85.6, β 87.8, γ 85.7
Br 0.260 0.761 0.650
Cl 0.786 0.639 0.401
Br 0.495 0.444 0.561
Cl 0.092 0.465 0.596
K 0.667 0.879 0.211
Br 0.341 0.490 0.008
Br 0.356 0.929 0.014
Br 0.043 0.205 0.079
Br 0.721 0.492 0.126
Br 0.575 0.621 0.796
Br 0.997 0.757 0.062
Cl 0.655 0.153 0.011
Br 0.985 0.499 0.853
Cl 0.343 0.234 0.800
Br 0.793 0.188 0.716
Br 0.870 0.783 0.642
Br 0.558 0.988 0.509
Br 0.805 0.273 0.390
Br 0.161 0.121 0.550
Br 0.999 0.926 0.333
Br 0.402 0.149 0.255
Br 0.133 0.480 0.301
Br 0.381 0.733 0.363
Te 0.373 0.177 0.039
Te 0.013 0.497 0.080
Te 0.877 0.080 0.533
Er 0.305 0.489 0.754
Er 0.579 0.710 0.561
Er 0.078 0.684 0.460
Energy 14.71 meV per atom.

O17: a 8.582, b 10.058, c 11.770, α 85.2, β 87.5, γ 84.4
Cl 0.254 0.742 0.635
Cl 0.782 0.641 0.404
Br 0.519 0.446 0.582
Br 0.097 0.444 0.588
K 0.663 0.868 0.211
Br 0.353 0.485 0.007
Br 0.358 0.929 0.021
Br 0.043 0.220 0.078
Br 0.726 0.511 0.118
Br 0.551 0.661 0.801
Br 0.002 0.769 0.054
Br 0.679 0.151 0.015
Cl 0.007 0.519 0.852
Br 0.337 0.224 0.798
Br 0.795 0.171 0.718
Br 0.870 0.781 0.641
Br 0.540 0.990 0.516
Br 0.812 0.274 0.396
Cl 0.139 0.091 0.553
Br 0.993 0.924 0.330
Br 0.401 0.144 0.259
Br 0.125 0.487 0.289
Br 0.381 0.721 0.364
Te 0.376 0.176 0.041
Te 0.020 0.510 0.073
Te 0.869 0.071 0.532
Er 0.305 0.500 0.759
Er 0.571 0.715 0.563
Er 0.075 0.685 0.459
Energy 15.08 meV per atom.

O18: a 8.647, b 10.003, c 11.669, α 86.2, β 86.3, γ 84.8
Br 0.258 0.752 0.653
Cl 0.785 0.636 0.402
Cl 0.514 0.453 0.578
Br 0.108 0.444 0.586
K 0.655 0.884 0.224
Br 0.337 0.494 0.005
Br 0.335 0.934 0.043
Cl 0.051 0.228 0.085
Br 0.715 0.496 0.125
Br 0.576 0.633 0.801
Br 0.976 0.765 0.041
Br 0.668 0.146 0.017
Br 0.988 0.487 0.850
Br 0.349 0.214 0.797
Br 0.793 0.181 0.712
Br 0.872 0.783 0.639
Br 0.555 0.984 0.505
Br 0.820 0.275 0.390
Br 0.162 0.094 0.547
Br 0.001 0.919 0.323
Br 0.388 0.177 0.264
Cl 0.119 0.515 0.285
Br 0.388 0.714 0.367
Te 0.367 0.183 0.047
Te 0.004 0.506 0.072
Te 0.877 0.074 0.526
Er 0.320 0.488 0.755
Er 0.580 0.708 0.565
Er 0.079 0.681 0.452
Energy 16.48 meV per atom.

O19: a 8.623, b 10.174, c 11.777, α 83.8, β 87.9, γ 86.6
Cl 0.259 0.734 0.622
Br 0.776 0.631 0.383
Br 0.522 0.441 0.588
Br 0.095 0.440 0.591
K 0.656 0.910 0.224
Br 0.350 0.493 0.005
Cl 0.341 0.960 0.060
Br 0.042 0.222 0.093
Br 0.726 0.497 0.113
Br 0.547 0.670 0.794
Br 0.003 0.766 0.057
Br 0.666 0.160 0.010
Br 0.988 0.512 0.852
Br 0.321 0.227 0.810
Br 0.780 0.137 0.716
Br 0.876 0.765 0.628
Cl 0.566 0.964 0.493
Br 0.820 0.265 0.401
Br 0.159 0.087 0.566
Br 0.012 0.923 0.329
Br 0.411 0.186 0.267
Cl 0.119 0.497 0.290
Br 0.384 0.715 0.352
Te 0.368 0.192 0.052
Te 0.015 0.511 0.076
Te 0.879 0.056 0.530
Er 0.308 0.499 0.757
Er 0.571 0.713 0.553
Er 0.082 0.673 0.445
Energy 19.63 meV per atom.

## Every temperature

Canonical Monte Carlo (mchammer), cooling 16 boxes of 6×4×4 cells with 2112 shared sites, for about 152 kept sweeps at each temperature. Energies are from the lowest ordering in DFT, and ± is the standard error over the boxes. Vibrations are left out. The random limit has 23.07 meV per atom (its height over the lowest ordering's fitted energy varies by ± 0.91 over refits), and an entropy of 0.3597 k per atom, from which the rest is integrated. Its error grows on cooling, and can take it below zero
| T (K) | Energy (meV/atom) | Heat capacity (k per shared site) | Entropy (k/atom) | Free energy (meV/atom) |
| --- | --- | --- | --- | --- |
| 40000 | 22.32 ± 0.03 | 0.000 ± 0.000 | 0.3596 | −1217.14 |
| 16000 | 21.66 ± 0.02 | 0.001 ± 0.000 | 0.3592 | −473.66 |
| 9000 | 20.82 ± 0.03 | 0.003 ± 0.000 | 0.3584 | −257.14 |
| 6000 | 19.86 ± 0.02 | 0.007 ± 0.000 | 0.3569 | −164.65 |
| 4000 | 18.41 ± 0.02 | 0.016 ± 0.001 | 0.3533 | −103.38 |
| 3000 | 17.01 ± 0.01 | 0.029 ± 0.001 | 0.3486 | −73.11 |
| 2400 | 15.61 ± 0.02 | 0.041 ± 0.001 | 0.3425 | −55.23 |
| 2000 | 14.31 ± 0.02 | 0.060 ± 0.002 | 0.3356 | −43.53 |
| 1700 | 12.99 ± 0.03 | 0.075 ± 0.003 | 0.3273 | −34.95 |
| 1450 | 11.58 ± 0.02 | 0.095 ± 0.003 | 0.3168 | −28.00 |
| 1200 | 9.87 ± 0.01 | 0.114 ± 0.003 | 0.3017 | −21.33 |
| 1050 | 8.60 ± 0.01 | 0.133 ± 0.003 | 0.2886 | −17.51 |
| 900 | 7.18 ± 0.01 | 0.147 ± 0.003 | 0.2716 | −13.88 |
| 875 | 6.93 ± 0.01 | 0.152 ± 0.003 | 0.2683 | −13.30 |
| 840 | 6.57 ± 0.01 | 0.156 ± 0.003 | 0.2634 | −12.49 |
| 805 | 6.21 ± 0.01 | 0.163 ± 0.003 | 0.2582 | −11.71 |
| 780 | 5.94 ± 0.00 | 0.157 ± 0.002 | 0.2543 | −11.16 |
| 735 | 5.46 ± 0.00 | 0.162 ± 0.001 | 0.2470 | −10.18 |
| 700 | 5.09 ± 0.01 | 0.161 ± 0.002 | 0.2410 | −9.45 |
| 680 | 4.88 ± 0.00 | 0.160 ± 0.003 | 0.2374 | −9.04 |
| 665 | 4.73 ± 0.01 | 0.166 ± 0.003 | 0.2349 | −8.73 |
| 630 | 4.35 ± 0.00 | 0.160 ± 0.004 | 0.2280 | −8.03 |
| 600 | 4.03 ± 0.01 | 0.162 ± 0.003 | 0.2221 | −7.45 |
| 560 | 3.63 ± 0.01 | 0.152 ± 0.003 | 0.2140 | −6.70 |
| 520 | 3.23 ± 0.01 | 0.147 ± 0.003 | 0.2055 | −5.97 |
| 450 | 2.58 ± 0.01 | 0.131 ± 0.004 | 0.1898 | −4.78 |
| 390 | 2.08 ± 0.01 | 0.124 ± 0.005 | 0.1759 | −3.83 |
| 340 | 1.69 ± 0.00 | 0.113 ± 0.004 | 0.1633 | −3.10 |
| 300 | 1.42 ± 0.01 | 0.097 ± 0.003 | 0.1535 | −2.55 |
| 260 | 1.17 ± 0.00 | 0.084 ± 0.003 | 0.1431 | −2.04 |
| 225 | 0.95 ± 0.00 | 0.085 ± 0.003 | 0.1327 | −1.62 |
| 195 | 0.78 ± 0.00 | 0.085 ± 0.003 | 0.1230 | −1.29 |
| 170 | 0.65 ± 0.00 | 0.075 ± 0.002 | 0.1150 | −1.03 |
| 145 | 0.52 ± 0.00 | 0.076 ± 0.003 | 0.1055 | −0.79 |
| 125 | 0.43 ± 0.00 | 0.071 ± 0.003 | 0.0970 | −0.62 |
| 105 | 0.33 ± 0.00 | 0.070 ± 0.002 | 0.0876 | −0.46 |
| 90 | 0.26 ± 0.00 | 0.065 ± 0.003 | 0.0792 | −0.35 |
| 75 | 0.20 ± 0.00 | 0.058 ± 0.002 | 0.0699 | −0.25 |
| 62 | 0.14 ± 0.00 | 0.057 ± 0.002 | 0.0603 | −0.18 |
| 50 | 0.09 ± 0.00 | 0.065 ± 0.004 | 0.0498 | −0.12 |
| 40 | 0.05 ± 0.00 | 0.051 ± 0.004 | 0.0399 | −0.08 |

Order of Cl/Br in those boxes. The strongest wave's share of the occupations' variance, and the correlation beyond a quarter of the box along each axis (a root mean square), are near 0 without long-range order. Both leave out the order that comes from each element's preference for kinds of site, which the next table has, so they are also 0 in a crystal that is fully ordered in that way
| T (K) | Strongest wave | Far along a | Far along b | Far along c |
| --- | --- | --- | --- | --- |
| 40000 | 0.032 | 0.03 | 0.02 | 0.02 |
| 16000 | 0.032 | 0.03 | 0.03 | 0.03 |
| 9000 | 0.032 | 0.02 | 0.03 | 0.03 |
| 6000 | 0.032 | 0.03 | 0.03 | 0.02 |
| 4000 | 0.032 | 0.03 | 0.03 | 0.03 |
| 3000 | 0.032 | 0.03 | 0.03 | 0.03 |
| 2400 | 0.031 | 0.03 | 0.02 | 0.03 |
| 2000 | 0.031 | 0.03 | 0.02 | 0.03 |
| 1700 | 0.031 | 0.02 | 0.03 | 0.03 |
| 1450 | 0.030 | 0.03 | 0.02 | 0.03 |
| 1200 | 0.029 | 0.02 | 0.02 | 0.03 |
| 1050 | 0.029 | 0.02 | 0.02 | 0.02 |
| 900 | 0.027 | 0.02 | 0.02 | 0.02 |
| 875 | 0.027 | 0.02 | 0.02 | 0.02 |
| 840 | 0.027 | 0.02 | 0.02 | 0.02 |
| 805 | 0.027 | 0.02 | 0.02 | 0.02 |
| 780 | 0.026 | 0.02 | 0.02 | 0.02 |
| 735 | 0.026 | 0.02 | 0.02 | 0.02 |
| 700 | 0.026 | 0.02 | 0.02 | 0.02 |
| 680 | 0.025 | 0.02 | 0.02 | 0.02 |
| 665 | 0.025 | 0.02 | 0.02 | 0.02 |
| 630 | 0.025 | 0.02 | 0.02 | 0.02 |
| 600 | 0.024 | 0.02 | 0.02 | 0.02 |
| 560 | 0.024 | 0.02 | 0.02 | 0.02 |
| 520 | 0.023 | 0.02 | 0.02 | 0.02 |
| 450 | 0.022 | 0.02 | 0.02 | 0.02 |
| 390 | 0.021 | 0.02 | 0.02 | 0.02 |
| 340 | 0.020 | 0.02 | 0.02 | 0.02 |
| 300 | 0.019 | 0.02 | 0.02 | 0.02 |
| 260 | 0.018 | 0.02 | 0.02 | 0.02 |
| 225 | 0.017 | 0.02 | 0.02 | 0.02 |
| 195 | 0.016 | 0.02 | 0.02 | 0.02 |
| 170 | 0.016 | 0.02 | 0.02 | 0.02 |
| 145 | 0.015 | 0.02 | 0.01 | 0.02 |
| 125 | 0.013 | 0.01 | 0.01 | 0.01 |
| 105 | 0.012 | 0.01 | 0.01 | 0.01 |
| 90 | 0.012 | 0.01 | 0.01 | 0.01 |
| 75 | 0.010 | 0.01 | 0.01 | 0.01 |
| 62 | 0.009 | 0.01 | 0.01 | 0.01 |
| 50 | 0.008 | 0.01 | 0.01 | 0.01 |
| 40 | 0.006 | 0.01 | 0.01 | 0.01 |

The three sizes side by side, as 2×2×2 / 4×4×2 / 6×4×4 cells, with about 2667 / 1162 / 152 kept sweeps at each temperature. A larger box whose energy stays above a smaller one's may have fallen out of equilibrium, and its entropy is then too high
| T (K) | Energy (meV/atom) | Heat capacity (k per shared site) | Strongest wave of Cl/Br |
| --- | --- | --- | --- |
| 40000 | 22.30 / 22.33 / 22.32 | 0.00 / 0.00 / 0.00 | 0.18 / 0.09 / 0.03 |
| 16000 | 21.65 / 21.65 / 21.66 | 0.00 / 0.00 / 0.00 | 0.18 / 0.09 / 0.03 |
| 9000 | 20.80 / 20.83 / 20.82 | 0.00 / 0.00 / 0.00 | 0.18 / 0.09 / 0.03 |
| 6000 | 19.80 / 19.85 / 19.86 | 0.01 / 0.01 / 0.01 | 0.18 / 0.09 / 0.03 |
| 4000 | 18.40 / 18.42 / 18.41 | 0.02 / 0.02 / 0.02 | 0.18 / 0.08 / 0.03 |
| 3000 | 16.98 / 16.98 / 17.01 | 0.03 / 0.03 / 0.03 | 0.18 / 0.08 / 0.03 |
| 2400 | 15.58 / 15.58 / 15.61 | 0.04 / 0.04 / 0.04 | 0.18 / 0.08 / 0.03 |
| 2000 | 14.26 / 14.34 / 14.31 | 0.06 / 0.06 / 0.06 | 0.18 / 0.08 / 0.03 |
| 1700 | 12.94 / 13.02 / 12.99 | 0.08 / 0.08 / 0.08 | 0.17 / 0.08 / 0.03 |
| 1450 | 11.55 / 11.59 / 11.58 | 0.10 / 0.10 / 0.10 | 0.17 / 0.08 / 0.03 |
| 1200 | 9.78 / 9.85 / 9.87 | 0.12 / 0.12 / 0.11 | 0.16 / 0.08 / 0.03 |
| 1050 | 8.54 / 8.58 / 8.60 | 0.14 / 0.13 / 0.13 | 0.16 / 0.07 / 0.03 |
| 900 | 7.10 / 7.17 / 7.18 | 0.15 / 0.15 / 0.15 | 0.15 / 0.07 / 0.03 |
| 875 | 6.88 / 6.91 / 6.93 | 0.15 / 0.15 / 0.15 | 0.15 / 0.07 / 0.03 |
| 840 | 6.47 / 6.56 / 6.57 | 0.16 / 0.16 / 0.16 | 0.15 / 0.07 / 0.03 |
| 805 | 6.12 / 6.19 / 6.21 | 0.16 / 0.16 / 0.16 | 0.15 / 0.07 / 0.03 |
| 780 | 5.88 / 5.93 / 5.94 | 0.16 / 0.16 / 0.16 | 0.15 / 0.07 / 0.03 |
| 735 | 5.38 / 5.46 / 5.46 | 0.16 / 0.16 / 0.16 | 0.14 / 0.07 / 0.03 |
| 700 | 5.05 / 5.09 / 5.09 | 0.16 / 0.16 / 0.16 | 0.14 / 0.07 / 0.03 |
| 680 | 4.81 / 4.87 / 4.88 | 0.16 / 0.16 / 0.16 | 0.14 / 0.07 / 0.03 |
| 665 | 4.69 / 4.71 / 4.73 | 0.16 / 0.16 / 0.17 | 0.14 / 0.07 / 0.03 |
| 630 | 4.32 / 4.35 / 4.35 | 0.16 / 0.16 / 0.16 | 0.14 / 0.06 / 0.02 |
| 600 | 3.96 / 4.02 / 4.03 | 0.15 / 0.16 / 0.16 | 0.13 / 0.06 / 0.02 |
| 560 | 3.58 / 3.61 / 3.63 | 0.15 / 0.16 / 0.15 | 0.13 / 0.06 / 0.02 |
| 520 | 3.17 / 3.22 / 3.23 | 0.15 / 0.15 / 0.15 | 0.13 / 0.06 / 0.02 |
| 450 | 2.53 / 2.57 / 2.58 | 0.14 / 0.14 / 0.13 | 0.12 / 0.06 / 0.02 |
| 390 | 2.04 / 2.08 / 2.08 | 0.12 / 0.12 / 0.12 | 0.12 / 0.05 / 0.02 |
| 340 | 1.66 / 1.68 / 1.69 | 0.11 / 0.11 / 0.11 | 0.11 / 0.05 / 0.02 |
| 300 | 1.38 / 1.42 / 1.42 | 0.10 / 0.10 / 0.10 | 0.10 / 0.05 / 0.02 |
| 260 | 1.14 / 1.16 / 1.17 | 0.09 / 0.09 / 0.08 | 0.10 / 0.05 / 0.02 |
| 225 | 0.94 / 0.96 / 0.95 | 0.09 / 0.09 / 0.09 | 0.09 / 0.04 / 0.02 |
| 195 | 0.78 / 0.78 / 0.78 | 0.08 / 0.08 / 0.09 | 0.09 / 0.04 / 0.02 |
| 170 | 0.64 / 0.65 / 0.65 | 0.08 / 0.08 / 0.07 | 0.08 / 0.04 / 0.02 |
| 145 | 0.52 / 0.52 / 0.52 | 0.08 / 0.08 / 0.08 | 0.08 / 0.04 / 0.01 |
| 125 | 0.41 / 0.43 / 0.43 | 0.07 / 0.07 / 0.07 | 0.07 / 0.03 / 0.01 |
| 105 | 0.32 / 0.33 / 0.33 | 0.07 / 0.07 / 0.07 | 0.07 / 0.03 / 0.01 |
| 90 | 0.25 / 0.26 / 0.26 | 0.07 / 0.07 / 0.07 | 0.06 / 0.03 / 0.01 |
| 75 | 0.19 / 0.20 / 0.20 | 0.07 / 0.07 / 0.06 | 0.05 / 0.03 / 0.01 |
| 62 | 0.13 / 0.14 / 0.14 | 0.06 / 0.07 / 0.06 | 0.04 / 0.02 / 0.01 |
| 50 | 0.08 / 0.09 / 0.09 | 0.06 / 0.06 / 0.06 | 0.03 / 0.02 / 0.01 |
| 40 | 0.04 / 0.05 / 0.05 | 0.06 / 0.06 / 0.05 | 0.02 / 0.01 / 0.01 |
